# Tests for magnetic moments: NaFeCuO2

The nominal charges in NaFeCuO2 are Na +1, Fe +2, Cu +1 and O -2.

Our DFT code, spin-polarised r²SCAN+U with U in eV of Fe 4.36, polymorph S59 (state S4), seeded moments: free atoms (some lines and columns)
Crystal: 60 atoms, lattice volume = 703.711 Å³
Starting moments: Σ|m| = 55.77 μB on 36 of 60 sites
SCF iter   1: F=-143111.520975 eV  dr2=2.27e4  M=58.931 μB ∫|m|=59.387 μB
SCF iter   2: F=-162763.452653 eV  dr2=2.41e3  M=46.755 μB ∫|m|=55.703 μB
SCF iter  10: F=-164902.288223 eV  dr2=6.86e0  M=59.613 μB ∫|m|=59.965 μB
SCF iter  18: F=-164907.519623 eV  dr2=1.14e-6  M=58.504 μB ∫|m|=59.925 μB
SCF converged after 18 iterations
Magnetization: 58.5042 μB (365.2521 up, 306.7479 down)
Absolute magnetization: 59.9649 μB (∫|ρ↑−ρ↓|, with the PAW one-centre terms)
E sigma→0 (E₀):  -164907.514040 eV

Our DFT code, spin-polarised r²SCAN+U with U in eV of Fe 4.36, polymorph S59 (state S4), seeded moments: nominal charges (some lines and columns)
Crystal: 60 atoms, lattice volume = 703.711 Å³
Starting moments: Σ|m| = 53.37 μB on 36 of 60 sites
SCF iter   1: dr2=2.22e4  M=56.199 μB ∫|m|=56.590 μB
SCF iter   2: dr2=4.12e3  M=42.009 μB ∫|m|=53.679 μB
SCF iter  13: F=-164899.842260 eV  dr2=5.36e-1  M=43.513 μB ∫|m|=48.959 μB
SCF iter  24: F=-164900.442772 eV  dr2=6.86e-6  M=44.103 μB ∫|m|=48.815 μB
SCF converged after 24 iterations
Magnetization: 44.1034 μB (358.0517 up, 313.9483 down)
Absolute magnetization: 48.9020 μB (∫|ρ↑−ρ↓|, with the PAW one-centre terms)
E sigma→0 (E₀):  -164900.432362 eV

Our DFT code, spin-polarised r²SCAN+U with U in eV of Fe 4.36, polymorph S59 (state S4), seeded moments: last state (some lines and columns)
Crystal: 60 atoms, lattice volume = 703.711 Å³
Starting moments: Σ|m| = 57.08 μB on 36 of 60 sites
SCF iter   1: dr2=2.28e4  M=59.043 μB ∫|m|=59.545 μB
SCF iter   2: dr2=8.28e4  M=5.369 μB ∫|m|=6.006 μB
SCF iter  18: F=-164907.468861 eV  dr2=7.15e-2  M=58.501 μB ∫|m|=59.958 μB
SCF iter  34: F=-164907.519620 eV  dr2=4.40e-6  M=58.504 μB ∫|m|=59.921 μB
SCF converged after 34 iterations
Magnetization: 58.5043 μB (365.2521 up, 306.7479 down)
Absolute magnetization: 59.9606 μB (∫|ρ↑−ρ↓|, with the PAW one-centre terms)
E sigma→0 (E₀):  -164907.514030 eV

Our DFT code, spin-polarised r²SCAN+U with U in eV of Fe 4.93, polymorph S61, seeded moments: free atoms (some lines and columns)
Crystal: 60 atoms, lattice volume = 671.036 Å³
Starting moments: Σ|m| = 55.28 μB on 35 of 60 sites
SCF iter   1: F=-148929.626950 eV  dr2=1.67e4  M=52.414 μB ∫|m|=53.951 μB
SCF iter   2: F=-162606.437133 eV  dr2=2.55e3  M=43.980 μB ∫|m|=55.836 μB
SCF iter  10: F=-164899.045712 eV  dr2=6.64e0  M=58.667 μB ∫|m|=59.389 μB
SCF iter  18: F=-164904.773196 eV  dr2=1.84e-5  M=57.000 μB ∫|m|=57.869 μB
SCF converged after 18 iterations
Magnetization: 57.0000 μB (364.5000 up, 307.5000 down)
Absolute magnetization: 57.9114 μB (∫|ρ↑−ρ↓|, with the PAW one-centre terms)
E sigma→0 (E₀):  -164904.772413 eV

Our DFT code, spin-polarised r²SCAN+U with U in eV of Fe 4.93, polymorph S61, seeded moments: nominal charges (some lines and columns)
Crystal: 60 atoms, lattice volume = 671.036 Å³
Starting moments: Σ|m| = 52.88 μB on 35 of 60 sites
SCF iter   1: dr2=1.64e4  M=50.255 μB ∫|m|=52.144 μB
SCF iter   2: dr2=3.78e3  M=42.064 μB ∫|m|=53.856 μB
SCF iter   9: dr2=1.91e1  M=38.574 μB ∫|m|=48.453 μB
SCF iter  17: F=-164896.109218 eV  dr2=5.95e-6  M=38.999 μB ∫|m|=46.172 μB
SCF converged after 17 iterations
Magnetization: 38.9991 μB (355.4996 up, 316.5004 down)
Absolute magnetization: 46.2728 μB (∫|ρ↑−ρ↓|, with the PAW one-centre terms)
E sigma→0 (E₀):  -164896.097452 eV

Our DFT code, spin-polarised r²SCAN+U with U in eV of Fe 4.93, polymorph S61, seeded moments: last state (some lines and columns)
Crystal: 60 atoms, lattice volume = 671.036 Å³
Starting moments: Σ|m| = 55.65 μB on 35 of 60 sites
SCF iter   1: dr2=1.66e4  M=53.079 μB ∫|m|=54.381 μB
SCF iter   2: dr2=3.73e3  M=43.056 μB ∫|m|=55.893 μB
SCF iter  39: F=-164904.388812 eV  dr2=7.63e-2  M=57.042 μB ∫|m|=58.249 μB
SCF iter  76: F=-164904.455525 eV  dr2=1.64e-5  M=57.018 μB ∫|m|=58.241 μB
SCF converged after 76 iterations
Magnetization: 57.0176 μB (364.5088 up, 307.4912 down)
Absolute magnetization: 58.2904 μB (∫|ρ↑−ρ↓|, with the PAW one-centre terms)
E sigma→0 (E₀):  -164904.452354 eV

Our DFT code, spin-polarised r²SCAN+U with U in eV of Fe 4.32, polymorph S7, seeded moments: free atoms (some lines and columns)
Crystal: 60 atoms, lattice volume = 707.548 Å³
Starting moments: Σ|m| = 55.98 μB on 36 of 60 sites
SCF iter   1: F=-141834.554379 eV  dr2=2.41e4  M=59.617 μB ∫|m|=59.955 μB
SCF iter   2: F=-81454.332911 eV  dr2=8.69e4  M=4.483 μB ∫|m|=5.273 μB
SCF iter  11: F=-164907.484202 eV  dr2=3.83e-1  M=59.620 μB ∫|m|=59.930 μB
SCF iter  20: F=-164907.645215 eV  dr2=5.48e-5  M=59.951 μB ∫|m|=60.202 μB
SCF converged after 20 iterations
Magnetization: 59.9511 μB (365.9755 up, 306.0245 down)
Absolute magnetization: 60.2425 μB (∫|ρ↑−ρ↓|, with the PAW one-centre terms)
E sigma→0 (E₀):  -164907.640727 eV

Our DFT code, spin-polarised r²SCAN+U with U in eV of Fe 4.32, polymorph S7, seeded moments: nominal charges (some lines and columns)
Crystal: 60 atoms, lattice volume = 707.548 Å³
Starting moments: Σ|m| = 53.58 μB on 36 of 60 sites
SCF iter   1: dr2=2.34e4  M=57.191 μB ∫|m|=57.402 μB
SCF iter   2: dr2=5.27e3  M=42.466 μB ∫|m|=53.003 μB
SCF iter  35: F=-164896.597832 eV  dr2=3.11e-4  M=36.644 μB ∫|m|=45.368 μB
SCF iter  68: F=-164896.641363 eV  dr2=4.03e-5  M=36.993 μB ∫|m|=45.350 μB
SCF converged after 68 iterations
Magnetization: 36.9933 μB (354.4966 up, 317.5034 down)
Absolute magnetization: 45.4328 μB (∫|ρ↑−ρ↓|, with the PAW one-centre terms)
E sigma→0 (E₀):  -164896.626684 eV

Our DFT code, spin-polarised r²SCAN+U with U in eV of Fe 4.32, polymorph S7, seeded moments: last state (some lines and columns)
Crystal: 60 atoms, lattice volume = 707.548 Å³
Starting moments: Σ|m| = 57.55 μB on 36 of 60 sites
SCF iter   1: dr2=2.41e4  M=59.704 μB ∫|m|=60.037 μB
SCF iter   2: dr2=1.89e3  M=46.435 μB ∫|m|=57.161 μB
SCF iter  13: F=-164907.054521 eV  dr2=7.67e-1  M=59.500 μB ∫|m|=60.225 μB
SCF iter  24: F=-164907.646945 eV  dr2=1.60e-5  M=59.459 μB ∫|m|=60.128 μB
SCF converged after 24 iterations
Magnetization: 59.4585 μB (365.7293 up, 306.2707 down)
Absolute magnetization: 60.1644 μB (∫|ρ↑−ρ↓|, with the PAW one-centre terms)
E sigma→0 (E₀):  -164907.642346 eV

Our DFT code, spin-polarised r²SCAN+U with U in eV of Fe 5.12, polymorph S10, seeded moments: free atoms (some lines and columns)
Crystal: 60 atoms, lattice volume = 691.824 Å³
Starting moments: Σ|m| = 55.62 μB on 36 of 60 sites
SCF iter   1: F=-145792.322515 eV  dr2=2.00e4  M=58.538 μB ∫|m|=58.988 μB
SCF iter   2: F=-161968.145164 eV  dr2=3.23e3  M=42.479 μB ∫|m|=58.029 μB
SCF iter   9: F=-164894.812262 eV  dr2=1.24e1  M=59.559 μB ∫|m|=59.822 μB
SCF iter  17: F=-164904.172153 eV  dr2=6.06e-6  M=58.500 μB ∫|m|=59.703 μB
SCF converged after 17 iterations
Magnetization: 58.5000 μB (365.2500 up, 306.7500 down)
Absolute magnetization: 59.7457 μB (∫|ρ↑−ρ↓|, with the PAW one-centre terms)
E sigma→0 (E₀):  -164904.169501 eV

Our DFT code, spin-polarised r²SCAN+U with U in eV of Fe 5.12, polymorph S10, seeded moments: nominal charges (some lines and columns)
Crystal: 60 atoms, lattice volume = 691.824 Å³
Starting moments: Σ|m| = 53.22 μB on 36 of 60 sites
SCF iter   1: dr2=1.97e4  M=54.606 μB ∫|m|=54.796 μB
SCF iter   2: dr2=3.89e3  M=41.119 μB ∫|m|=54.576 μB
SCF iter  40: F=-164895.063530 eV  dr2=1.81e-4  M=38.497 μB ∫|m|=46.871 μB
SCF iter  79: F=-164895.111667 eV  dr2=4.79e-6  M=38.500 μB ∫|m|=46.957 μB
SCF converged after 79 iterations
Magnetization: 38.4999 μB (355.2500 up, 316.7500 down)
Absolute magnetization: 47.0344 μB (∫|ρ↑−ρ↓|, with the PAW one-centre terms)
E sigma→0 (E₀):  -164895.099572 eV

Our DFT code, spin-polarised r²SCAN+U with U in eV of Fe 5.12, polymorph S10, seeded moments: last state (some lines and columns)
Crystal: 60 atoms, lattice volume = 691.824 Å³
Starting moments: Σ|m| = 56.67 μB on 36 of 60 sites
SCF iter   1: dr2=2.00e4  M=58.567 μB ∫|m|=59.042 μB
SCF iter   2: dr2=3.42e3  M=42.143 μB ∫|m|=57.989 μB
SCF iter   9: dr2=1.78e1  M=59.357 μB ∫|m|=59.573 μB
SCF iter  17: F=-164904.172151 eV  dr2=6.99e-6  M=58.500 μB ∫|m|=59.703 μB
SCF converged after 17 iterations
Magnetization: 58.5000 μB (365.2500 up, 306.7500 down)
Absolute magnetization: 59.7459 μB (∫|ρ↑−ρ↓|, with the PAW one-centre terms)
E sigma→0 (E₀):  -164904.169495 eV

Our DFT code, spin-polarised r²SCAN+U with U in eV of Fe 4.54, polymorph S2, seeded moments: free atoms (some lines and columns)
Crystal: 60 atoms, lattice volume = 709.260 Å³
Starting moments: Σ|m| = 56.03 μB on 36 of 60 sites
SCF iter   1: F=-140943.551078 eV  dr2=2.50e4  M=58.277 μB ∫|m|=59.317 μB
SCF iter   2: F=-161041.683353 eV  dr2=4.21e3  M=45.143 μB ∫|m|=54.570 μB
SCF iter  16: F=-164906.889951 eV  dr2=2.06e-1  M=59.329 μB ∫|m|=60.201 μB
SCF iter  31: F=-164907.026191 eV  dr2=5.23e-5  M=59.400 μB ∫|m|=60.059 μB
SCF converged after 31 iterations
Magnetization: 59.3996 μB (365.6998 up, 306.3002 down)
Absolute magnetization: 60.0987 μB (∫|ρ↑−ρ↓|, with the PAW one-centre terms)
E sigma→0 (E₀):  -164907.018303 eV

Our DFT code, spin-polarised r²SCAN+U with U in eV of Fe 4.54, polymorph S2, seeded moments: nominal charges (some lines and columns)
Crystal: 60 atoms, lattice volume = 709.260 Å³
Starting moments: Σ|m| = 53.63 μB on 36 of 60 sites
SCF iter   1: dr2=2.44e4  M=54.085 μB ∫|m|=55.984 μB
SCF iter   2: dr2=5.07e3  M=42.557 μB ∫|m|=53.679 μB
SCF iter  31: F=-164895.966885 eV  dr2=4.81e-4  M=37.246 μB ∫|m|=45.278 μB
SCF iter  60: F=-164896.022002 eV  dr2=3.64e-5  M=37.339 μB ∫|m|=45.352 μB
SCF converged after 60 iterations
Magnetization: 37.3393 μB (354.6697 up, 317.3303 down)
Absolute magnetization: 45.4542 μB (∫|ρ↑−ρ↓|, with the PAW one-centre terms)
E sigma→0 (E₀):  -164896.010554 eV

Our DFT code, spin-polarised r²SCAN+U with U in eV of Fe 4.54, polymorph S2, seeded moments: last state (some lines and columns)
Crystal: 60 atoms, lattice volume = 709.260 Å³
Starting moments: Σ|m| = 57.3 μB on 36 of 60 sites
SCF iter   1: dr2=2.50e4  M=58.413 μB ∫|m|=59.468 μB
SCF iter   2: dr2=4.17e3  M=44.992 μB ∫|m|=54.884 μB
SCF iter  16: F=-164906.896995 eV  dr2=1.99e-1  M=59.313 μB ∫|m|=60.203 μB
SCF iter  31: F=-164907.026192 eV  dr2=4.80e-5  M=59.399 μB ∫|m|=60.058 μB
SCF converged after 31 iterations
Magnetization: 59.3989 μB (365.6995 up, 306.3005 down)
Absolute magnetization: 60.0973 μB (∫|ρ↑−ρ↓|, with the PAW one-centre terms)
E sigma→0 (E₀):  -164907.018276 eV

Our DFT code, spin-polarised r²SCAN+U with U in eV of Fe 4.33, polymorph S33, seeded moments: free atoms (some lines and columns)
Crystal: 60 atoms, lattice volume = 686.707 Å³
Starting moments: Σ|m| = 55.45 μB on 35 of 60 sites
SCF iter   1: F=-146940.276687 eV  dr2=1.88e4  M=50.457 μB ∫|m|=53.077 μB
SCF iter   2: F=-161978.856609 eV  dr2=3.22e3  M=41.637 μB ∫|m|=54.895 μB
SCF iter  11: F=-164902.984718 eV  dr2=5.59e0  M=57.687 μB ∫|m|=59.425 μB
SCF iter  21: F=-164907.730039 eV  dr2=4.84e-7  M=57.500 μB ∫|m|=58.106 μB
SCF converged after 21 iterations
Magnetization: 57.4999 μB (364.7499 up, 307.2501 down)
Absolute magnetization: 58.1376 μB (∫|ρ↑−ρ↓|, with the PAW one-centre terms)
E sigma→0 (E₀):  -164907.728877 eV

Our DFT code, spin-polarised r²SCAN+U with U in eV of Fe 4.33, polymorph S33, seeded moments: nominal charges (some lines and columns)
Crystal: 60 atoms, lattice volume = 686.707 Å³
Starting moments: Σ|m| = 53.05 μB on 35 of 60 sites
SCF iter   1: dr2=1.84e4  M=47.556 μB ∫|m|=50.643 μB
SCF iter   2: dr2=4.14e3  M=40.651 μB ∫|m|=53.579 μB
SCF iter  12: F=-164884.422806 eV  dr2=1.87e1  M=42.767 μB ∫|m|=48.656 μB
SCF iter  23: F=-164901.812003 eV  dr2=1.73e-6  M=45.796 μB ∫|m|=49.581 μB
SCF converged after 23 iterations
Magnetization: 45.7957 μB (358.8978 up, 313.1022 down)
Absolute magnetization: 49.6922 μB (∫|ρ↑−ρ↓|, with the PAW one-centre terms)
E sigma→0 (E₀):  -164901.800563 eV

Our DFT code, spin-polarised r²SCAN+U with U in eV of Fe 4.33, polymorph S33, seeded moments: last state (some lines and columns)
Crystal: 60 atoms, lattice volume = 686.707 Å³
Starting moments: Σ|m| = 55.63 μB on 35 of 60 sites
SCF iter   1: dr2=1.87e4  M=50.648 μB ∫|m|=53.469 μB
SCF iter   2: dr2=2.29e3  M=43.287 μB ∫|m|=55.271 μB
SCF iter  17: F=-164907.678096 eV  dr2=6.26e-2  M=57.500 μB ∫|m|=58.123 μB
SCF iter  32: F=-164907.729688 eV  dr2=7.07e-6  M=57.500 μB ∫|m|=58.112 μB
SCF converged after 32 iterations
Magnetization: 57.4999 μB (364.7500 up, 307.2500 down)
Absolute magnetization: 58.1429 μB (∫|ρ↑−ρ↓|, with the PAW one-centre terms)
E sigma→0 (E₀):  -164907.728460 eV

Our DFT code, spin-polarised r²SCAN+U with U in eV of Fe 4.3, polymorph S47 (state S3), seeded moments: free atoms (some lines and columns)
Crystal: 60 atoms, lattice volume = 703.250 Å³
Starting moments: Σ|m| = 55.78 μB on 36 of 60 sites
SCF iter   1: F=-143928.817150 eV  dr2=2.19e4  M=58.778 μB ∫|m|=59.035 μB
SCF iter   2: F=-163769.602727 eV  dr2=1.22e3  M=43.259 μB ∫|m|=46.794 μB
SCF iter  26: F=-164907.329742 eV  dr2=6.66e-1  M=59.500 μB ∫|m|=59.844 μB
SCF iter  50: F=-164907.872749 eV  dr2=2.01e-5  M=59.501 μB ∫|m|=60.035 μB
SCF converged after 50 iterations
Magnetization: 59.5010 μB (365.7505 up, 306.2495 down)
Absolute magnetization: 60.0791 μB (∫|ρ↑−ρ↓|, with the PAW one-centre terms)
E sigma→0 (E₀):  -164907.871238 eV

Our DFT code, spin-polarised r²SCAN+U with U in eV of Fe 4.3, polymorph S47 (state S3), seeded moments: nominal charges (some lines and columns)
Crystal: 60 atoms, lattice volume = 703.250 Å³
Starting moments: Σ|m| = 53.38 μB on 36 of 60 sites
SCF iter   1: dr2=2.16e4  M=56.610 μB ∫|m|=56.835 μB
SCF iter   2: dr2=1.07e3  M=48.872 μB ∫|m|=56.596 μB
SCF iter  16: F=-164899.640968 eV  dr2=2.37e-2  M=42.043 μB ∫|m|=48.220 μB
SCF iter  30: F=-164902.184692 eV  dr2=7.32e-6  M=47.537 μB ∫|m|=51.295 μB
SCF converged after 30 iterations
Magnetization: 47.5366 μB (359.7683 up, 312.2317 down)
Absolute magnetization: 51.3667 μB (∫|ρ↑−ρ↓|, with the PAW one-centre terms)
E sigma→0 (E₀):  -164902.178102 eV

Our DFT code, spin-polarised r²SCAN+U with U in eV of Fe 4.3, polymorph S47 (state S3), seeded moments: last state (some lines and columns)
Crystal: 60 atoms, lattice volume = 703.250 Å³
Starting moments: Σ|m| = 57.16 μB on 36 of 60 sites
SCF iter   1: dr2=2.19e4  M=58.737 μB ∫|m|=59.084 μB
SCF iter   2: dr2=2.53e3  M=43.377 μB ∫|m|=57.042 μB
SCF iter  23: F=-164907.877386 eV  dr2=6.38e-3  M=59.501 μB ∫|m|=59.969 μB
SCF iter  45: F=-164907.883205 eV  dr2=5.98e-6  M=59.500 μB ∫|m|=59.897 μB
SCF converged after 45 iterations
Magnetization: 59.5002 μB (365.7501 up, 306.2499 down)
Absolute magnetization: 59.9343 μB (∫|ρ↑−ρ↓|, with the PAW one-centre terms)
E sigma→0 (E₀):  -164907.882955 eV

Our DFT code, spin-polarised r²SCAN+U with U in eV of Fe 4.51, polymorph S5, seeded moments: free atoms (some lines and columns)
Crystal: 60 atoms, lattice volume = 707.097 Å³
Starting moments: Σ|m| = 56.01 μB on 36 of 60 sites
SCF iter   1: F=-141431.685937 eV  dr2=2.45e4  M=59.468 μB ∫|m|=59.748 μB
SCF iter   2: F=-84355.976478 eV  dr2=8.39e4  M=3.814 μB ∫|m|=4.744 μB
SCF iter  13: F=-164906.908127 eV  dr2=1.63e-1  M=59.140 μB ∫|m|=60.285 μB
SCF iter  25: F=-164907.021038 eV  dr2=5.10e-5  M=59.421 μB ∫|m|=60.057 μB
SCF converged after 25 iterations
Magnetization: 59.4206 μB (365.7103 up, 306.2897 down)
Absolute magnetization: 60.1116 μB (∫|ρ↑−ρ↓|, with the PAW one-centre terms)
E sigma→0 (E₀):  -164907.012953 eV

Our DFT code, spin-polarised r²SCAN+U with U in eV of Fe 4.51, polymorph S5, seeded moments: nominal charges (some lines and columns)
Crystal: 60 atoms, lattice volume = 707.097 Å³
Starting moments: Σ|m| = 53.61 μB on 36 of 60 sites
SCF iter   1: dr2=2.38e4  M=57.598 μB ∫|m|=57.993 μB
SCF iter   2: dr2=1.44e4  M=56.375 μB ∫|m|=56.565 μB
SCF iter  36: F=-164897.857553 eV  dr2=5.14e-4  M=40.973 μB ∫|m|=47.334 μB
SCF iter  71: F=-164897.893360 eV  dr2=1.54e-5  M=40.995 μB ∫|m|=47.399 μB
SCF converged after 71 iterations
Magnetization: 40.9945 μB (356.4973 up, 315.5027 down)
Absolute magnetization: 47.5102 μB (∫|ρ↑−ρ↓|, with the PAW one-centre terms)
E sigma→0 (E₀):  -164897.883793 eV

Our DFT code, spin-polarised r²SCAN+U with U in eV of Fe 4.51, polymorph S5, seeded moments: last state (some lines and columns)
Crystal: 60 atoms, lattice volume = 707.097 Å³
Starting moments: Σ|m| = 57.48 μB on 36 of 60 sites
SCF iter   1: dr2=2.45e4  M=59.477 μB ∫|m|=59.765 μB
SCF iter   2: dr2=8.43e4  M=3.505 μB ∫|m|=4.755 μB
SCF iter  11: F=-164906.698327 eV  dr2=5.79e-1  M=59.081 μB ∫|m|=60.218 μB
SCF iter  21: F=-164907.021047 eV  dr2=4.38e-5  M=59.412 μB ∫|m|=60.063 μB
SCF converged after 21 iterations
Magnetization: 59.4118 μB (365.7059 up, 306.2941 down)
Absolute magnetization: 60.1182 μB (∫|ρ↑−ρ↓|, with the PAW one-centre terms)
E sigma→0 (E₀):  -164907.012899 eV

Our DFT code, spin-polarised r²SCAN+U with U in eV of Fe 4.27, polymorph S52, seeded moments: free atoms (some lines and columns)
Crystal: 60 atoms, lattice volume = 707.549 Å³
Starting moments: Σ|m| = 56.01 μB on 36 of 60 sites
SCF iter   1: F=-141749.342042 eV  dr2=2.42e4  M=59.263 μB ∫|m|=59.636 μB
SCF iter   2: F=-161608.259966 eV  dr2=3.63e3  M=44.008 μB ∫|m|=54.804 μB
SCF iter  19: F=-164907.356805 eV  dr2=1.50e-1  M=58.941 μB ∫|m|=60.349 μB
SCF iter  36: F=-164907.462320 eV  dr2=4.42e-5  M=58.812 μB ∫|m|=60.390 μB
SCF converged after 36 iterations
Magnetization: 58.8123 μB (365.4061 up, 306.5939 down)
Absolute magnetization: 60.4490 μB (∫|ρ↑−ρ↓|, with the PAW one-centre terms)
E sigma→0 (E₀):  -164907.454082 eV

Our DFT code, spin-polarised r²SCAN+U with U in eV of Fe 4.27, polymorph S52, seeded moments: nominal charges (some lines and columns)
Crystal: 60 atoms, lattice volume = 707.549 Å³
Starting moments: Σ|m| = 53.61 μB on 36 of 60 sites
SCF iter   1: dr2=2.35e4  M=56.533 μB ∫|m|=57.039 μB
SCF iter   2: dr2=1.13e3  M=42.827 μB ∫|m|=44.990 μB
SCF iter  39: F=-164904.855661 eV  dr2=1.58e-2  M=54.119 μB ∫|m|=55.808 μB
SCF iter  77: F=-164904.869946 eV  dr2=4.47e-5  M=54.075 μB ∫|m|=55.861 μB
SCF converged after 77 iterations
Magnetization: 54.0753 μB (363.0377 up, 308.9623 down)
Absolute magnetization: 55.9260 μB (∫|ρ↑−ρ↓|, with the PAW one-centre terms)
E sigma→0 (E₀):  -164904.862369 eV

Our DFT code, spin-polarised r²SCAN+U with U in eV of Fe 4.27, polymorph S52, seeded moments: last state (some lines and columns)
Crystal: 60 atoms, lattice volume = 707.549 Å³
Starting moments: Σ|m| = 57.48 μB on 36 of 60 sites
SCF iter   1: dr2=2.42e4  M=59.356 μB ∫|m|=59.737 μB
SCF iter   2: dr2=3.43e3  M=43.766 μB ∫|m|=55.554 μB
SCF iter  35: F=-164907.452207 eV  dr2=6.53e-3  M=59.224 μB ∫|m|=60.194 μB
SCF iter  69: F=-164907.462321 eV  dr2=3.25e-5  M=58.824 μB ∫|m|=60.385 μB
SCF converged after 69 iterations
Magnetization: 58.8239 μB (365.4119 up, 306.5881 down)
Absolute magnetization: 60.4428 μB (∫|ρ↑−ρ↓|, with the PAW one-centre terms)
E sigma→0 (E₀):  -164907.454006 eV

Our DFT code, spin-polarised r²SCAN+U with U in eV of Fe 4.28, polymorph S6, seeded moments: free atoms (some lines and columns)
Crystal: 60 atoms, lattice volume = 704.278 Å³
Starting moments: Σ|m| = 56.05 μB on 36 of 60 sites
SCF iter   1: F=-140979.814519 eV  dr2=2.50e4  M=56.976 μB ∫|m|=59.147 μB
SCF iter   2: F=-159459.485955 eV  dr2=5.85e3  M=44.395 μB ∫|m|=54.945 μB
SCF iter  18: F=-164907.636513 eV  dr2=3.99e-1  M=59.558 μB ∫|m|=60.205 μB
SCF iter  35: F=-164907.907464 eV  dr2=9.93e-6  M=59.725 μB ∫|m|=60.312 μB
SCF converged after 35 iterations
Magnetization: 59.7249 μB (365.8624 up, 306.1376 down)
Absolute magnetization: 60.3414 μB (∫|ρ↑−ρ↓|, with the PAW one-centre terms)
E sigma→0 (E₀):  -164907.901138 eV

Our DFT code, spin-polarised r²SCAN+U with U in eV of Fe 4.28, polymorph S6, seeded moments: nominal charges (some lines and columns)
Crystal: 60 atoms, lattice volume = 704.278 Å³
Starting moments: Σ|m| = 53.65 μB on 36 of 60 sites
SCF iter   1: dr2=2.43e4  M=53.978 μB ∫|m|=56.043 μB
SCF iter   2: dr2=8.21e4  M=3.952 μB ∫|m|=4.960 μB
SCF iter  34: F=-164902.170760 eV  dr2=1.21e0  M=49.991 μB ∫|m|=53.552 μB
SCF iter  67: F=-164903.204596 eV  dr2=1.45e-5  M=50.032 μB ∫|m|=53.385 μB
SCF converged after 67 iterations
Magnetization: 50.0325 μB (361.0162 up, 310.9838 down)
Absolute magnetization: 53.4873 μB (∫|ρ↑−ρ↓|, with the PAW one-centre terms)
E sigma→0 (E₀):  -164903.193947 eV

Our DFT code, spin-polarised r²SCAN+U with U in eV of Fe 4.28, polymorph S6, seeded moments: last state (some lines and columns)
Crystal: 60 atoms, lattice volume = 704.278 Å³
Starting moments: Σ|m| = 57.52 μB on 36 of 60 sites
SCF iter   1: dr2=2.50e4  M=57.219 μB ∫|m|=59.390 μB
SCF iter   2: dr2=5.80e3  M=43.953 μB ∫|m|=55.419 μB
SCF iter  18: F=-164907.667514 eV  dr2=3.71e-1  M=59.549 μB ∫|m|=60.179 μB
SCF iter  34: F=-164907.907457 eV  dr2=1.75e-5  M=59.725 μB ∫|m|=60.312 μB
SCF converged after 34 iterations
Magnetization: 59.7252 μB (365.8626 up, 306.1374 down)
Absolute magnetization: 60.3419 μB (∫|ρ↑−ρ↓|, with the PAW one-centre terms)
E sigma→0 (E₀):  -164907.901141 eV

Our DFT code, spin-polarised r²SCAN+U with U in eV of Fe 4.4, polymorph S8, seeded moments: free atoms (some lines and columns)
Crystal: 60 atoms, lattice volume = 701.468 Å³
Starting moments: Σ|m| = 55.8 μB on 36 of 60 sites
SCF iter   1: F=-143236.566529 eV  dr2=2.26e4  M=59.533 μB ∫|m|=59.733 μB
SCF iter   2: F=-161040.941996 eV  dr2=4.21e3  M=43.189 μB ∫|m|=54.895 μB
SCF iter   9: F=-164897.927046 eV  dr2=1.31e1  M=59.635 μB ∫|m|=59.936 μB
SCF iter  17: F=-164907.338187 eV  dr2=8.81e-6  M=58.502 μB ∫|m|=59.862 μB
SCF converged after 17 iterations
Magnetization: 58.5019 μB (365.2509 up, 306.7491 down)
Absolute magnetization: 59.8979 μB (∫|ρ↑−ρ↓|, with the PAW one-centre terms)
E sigma→0 (E₀):  -164907.333448 eV

Our DFT code, spin-polarised r²SCAN+U with U in eV of Fe 4.4, polymorph S8, seeded moments: nominal charges (some lines and columns)
Crystal: 60 atoms, lattice volume = 701.468 Å³
Starting moments: Σ|m| = 53.4 μB on 36 of 60 sites
SCF iter   1: dr2=2.19e4  M=55.871 μB ∫|m|=56.341 μB
SCF iter   2: dr2=2.79e3  M=41.373 μB ∫|m|=54.938 μB
SCF iter  16: F=-164898.586219 eV  dr2=4.04e-1  M=41.750 μB ∫|m|=47.675 μB
SCF iter  30: F=-164899.111723 eV  dr2=2.68e-6  M=41.569 μB ∫|m|=47.674 μB
SCF converged after 30 iterations
Magnetization: 41.5690 μB (356.7845 up, 315.2155 down)
Absolute magnetization: 47.7635 μB (∫|ρ↑−ρ↓|, with the PAW one-centre terms)
E sigma→0 (E₀):  -164899.100803 eV

Our DFT code, spin-polarised r²SCAN+U with U in eV of Fe 4.4, polymorph S8, seeded moments: last state (some lines and columns)
Crystal: 60 atoms, lattice volume = 701.468 Å³
Starting moments: Σ|m| = 57.03 μB on 36 of 60 sites
SCF iter   1: dr2=2.27e4  M=59.419 μB ∫|m|=59.639 μB
SCF iter   2: dr2=3.96e3  M=42.285 μB ∫|m|=56.119 μB
SCF iter   9: dr2=1.39e1  M=59.573 μB ∫|m|=59.851 μB
SCF iter  16: F=-164907.338194 eV  dr2=9.65e-7  M=58.502 μB ∫|m|=59.862 μB
SCF converged after 16 iterations
Magnetization: 58.5019 μB (365.2509 up, 306.7491 down)
Absolute magnetization: 59.8980 μB (∫|ρ↑−ρ↓|, with the PAW one-centre terms)
E sigma→0 (E₀):  -164907.333453 eV

Our DFT code, spin-polarised r²SCAN+U with U in eV of Fe 4.5, polymorph S9, seeded moments: free atoms (some lines and columns)
Crystal: 60 atoms, lattice volume = 685.011 Å³
Starting moments: Σ|m| = 55.7 μB on 36 of 60 sites
SCF iter   1: F=-145721.136978 eV  dr2=2.00e4  M=58.066 μB ∫|m|=58.378 μB
SCF iter   2: F=-161072.685777 eV  dr2=4.17e3  M=42.187 μB ∫|m|=55.860 μB
SCF iter  21: F=-164905.954608 eV  dr2=2.72e-1  M=58.466 μB ∫|m|=59.762 μB
SCF iter  41: F=-164906.153519 eV  dr2=1.07e-5  M=58.499 μB ∫|m|=59.804 μB
SCF converged after 41 iterations
Magnetization: 58.4993 μB (365.2496 up, 306.7504 down)
Absolute magnetization: 59.8391 μB (∫|ρ↑−ρ↓|, with the PAW one-centre terms)
E sigma→0 (E₀):  -164906.153475 eV

Our DFT code, spin-polarised r²SCAN+U with U in eV of Fe 4.5, polymorph S9, seeded moments: nominal charges (some lines and columns)
Crystal: 60 atoms, lattice volume = 685.011 Å³
Starting moments: Σ|m| = 53.3 μB on 36 of 60 sites
SCF iter   1: dr2=1.96e4  M=53.782 μB ∫|m|=54.398 μB
SCF iter   2: dr2=3.59e3  M=40.271 μB ∫|m|=53.937 μB
SCF iter  45: F=-164896.643953 eV  dr2=3.23e-4  M=38.498 μB ∫|m|=45.505 μB
SCF iter  89: F=-164896.719976 eV  dr2=9.78e-6  M=38.500 μB ∫|m|=45.587 μB
SCF converged after 89 iterations
Magnetization: 38.5000 μB (355.2500 up, 316.7500 down)
Absolute magnetization: 45.6909 μB (∫|ρ↑−ρ↓|, with the PAW one-centre terms)
E sigma→0 (E₀):  -164896.710324 eV

Our DFT code, spin-polarised r²SCAN+U with U in eV of Fe 4.5, polymorph S9, seeded moments: last state (some lines and columns)
Crystal: 60 atoms, lattice volume = 685.011 Å³
Starting moments: Σ|m| = 56.95 μB on 36 of 60 sites
SCF iter   1: dr2=2.01e4  M=58.079 μB ∫|m|=58.395 μB
SCF iter   2: dr2=4.09e3  M=41.624 μB ∫|m|=56.780 μB
SCF iter  38: F=-164906.091324 eV  dr2=1.17e-2  M=58.433 μB ∫|m|=59.789 μB
SCF iter  74: F=-164906.089877 eV  dr2=1.73e-5  M=58.384 μB ∫|m|=59.777 μB
SCF converged after 74 iterations
Magnetization: 58.3841 μB (365.1921 up, 306.8079 down)
Absolute magnetization: 59.8094 μB (∫|ρ↑−ρ↓|, with the PAW one-centre terms)
E sigma→0 (E₀):  -164906.085714 eV
